# A search for the first reaction for S1: K3CrB2O6

Its self-consistent runs, the preliminary ones and those for corrections included. Energies and band edges depend on the cutoff and k-points, and different programs and functionals share no zero
| Program | Functional | Cutoff (eV) | Cell | Å³/atom | k-points | Energy (eV) | Pressure (GPa) | Largest force (eV/Å) |
| --- | --- | --- | --- | --- | --- | --- | --- | --- |
| VASP | r2scan+rvv10 (spin) | 500 | K6B6O12 | 14.205 | 6 | −221.92091 |  | 0.1234 |
| VASP | r2scan+rvv10 | 600 | K6B6O12 | 13.740 | 6 | −221.97151 | 0.033 | 0.0063 |
| VASP | r2scan+rvv10 | 600 | K6B6O12 | 13.740 | 14 | −221.97269 | 0.030 | 0.0065 |
| VASP | r2scan+rvv10 (spin) | 500 | K2Cr2O4 | 12.026 | 14 | −90.05021 |  | 0.0015 |
| VASP | r2scan+rvv10 (spin) | 600 | K2Cr2O4 | 11.861 | 10 | −90.08221 | −0.075 | 0.0049 |
| VASP | r2scan+rvv10 | 500 | K2Cr2O4 | 11.861 | 14 | −85.34917 |  | 0.1841 |
| VASP | r2scan+rvv10 (spin) | 500 | K2Cr2O4 | 11.861 | 14 | −90.05726 |  | 0.0080 |
| VASP | r2scan+rvv10 (spin) | 500 | K2Cr2O4 | 11.861 | 14 | −90.05810 |  | 0.0057 |
| VASP | r2scan+rvv10 (spin) | 500 | K4Cr4O8 | 11.861 | 16 | −180.15226 |  | 0.1152 |
| VASP | r2scan+rvv10 (spin) | 500 | K4Cr4O8 | 11.861 | 16 | −180.15258 |  | 0.1160 |
| VASP | r2scan+rvv10 (spin) | 600 | K4Cr4O8 | 11.800 | 8 | −180.22134 | −0.050 | 0.0036 |
| VASP | r2scan+rvv10 (spin) | 500 | Cr4O6 | 9.773 | 13 | −125.14555 |  | 0.0436 |
| VASP | r2scan+rvv10 (spin) | 600 | Cr4O6 | 9.686 | 10 | −125.20748 | 0.102 | 0.0005 |
| VASP | r2scan+rvv10 | 500 | Cr4O6 | 9.686 | 13 | −117.00098 |  | 1.2994 |
| VASP | r2scan+rvv10 (spin) | 500 | Cr4O6 | 9.686 | 13 | −125.14691 |  | 0.0029 |
| VASP | r2scan+rvv10 (spin) | 500 | Cr4O6 | 9.686 | 13 | −125.13954 |  | 0.4577 |
| VASP | r2scan+rvv10 (spin) | 500 | Cr4O6 | 9.686 | 13 | −125.25606 |  | 0.2017 |
| VASP | r2scan+rvv10 (spin) | 500 | Cr4O6 | 9.686 | 13 | −125.39213 |  | 0.3998 |
| VASP | r2scan+rvv10 (spin) | 500 | Cr8O12 | 9.686 | 16 | −250.62409 |  | 0.5019 |
| VASP | r2scan+rvv10 (spin) | 600 | Cr4O6 | 9.569 | 10 | −125.51719 | 0.011 | 0.0075 |
| VASP | r2scan+rvv10 (spin) | 600 | Cr8O12 | 9.587 | 8 | −250.88161 | 0.010 | 0.0080 |
| VASP | r2scan+rvv10 (spin) | 500 | K2B2H8 | 11.903 | 9 | −63.71190 |  | 0.0840 |
| VASP | r2scan+rvv10 | 600 | K2B2H8 | 11.601 | 9 | −63.75940 | 0.011 | 0.0016 |
| VASP | r2scan+rvv10 | 600 | K2B2H8 | 11.601 | 24 | −63.75965 | −0.115 | 0.0016 |
| VASP | r2scan+rvv10 (spin) | 500 | K8B4H4O12 | 14.161 | 8 | −235.28590 |  | 0.1004 |
| VASP | r2scan+rvv10 | 600 | K8B4H4O12 | 13.854 | 6 | −235.34486 | 0.001 | 0.0175 |
| VASP | r2scan+rvv10 | 600 | K8B4H4O12 | 13.854 | 18 | −235.34671 | −0.028 | 0.0164 |
| VASP | r2scan+rvv10 (spin) | 500 | K2B2H8 | 12.542 | 9 | −63.67013 |  | 0.1388 |
| VASP | r2scan+rvv10 | 600 | K2B2H8 | 11.571 | 9 | −63.75929 | 0.102 | 0.0249 |
| VASP | r2scan+rvv10 | 600 | K2B2H8 | 11.571 | 24 | −63.75942 | 0.007 | 0.0251 |
